# A search for the whole electrode reaction for F1-1: Y3Ga5B8O24

Its self-consistent runs, the preliminary ones and those for corrections included. Energies and band edges depend on the cutoff and k-points, and different programs and functionals share no zero
| Program | Functional | Cutoff (eV) | Cell | Å³/atom | k-points | Energy (eV) | Pressure (GPa) | Largest force (eV/Å) |
| --- | --- | --- | --- | --- | --- | --- | --- | --- |
| VASP | r2scan+rvv10 (spin) | 500 | Ga2B2O6 | 8.589 | 13 | −95.07110 |  | 0.0368 |
| VASP | r2scan+rvv10 | 600 | Ga2B2O6 | 8.534 | 10 | −95.09014 | 0.022 | 0.0010 |
| VASP | r2scan+rvv10 | 600 | Ga2B2O6 | 8.534 | 32 | −95.09107 | 0.050 | 0.0010 |
| VASP | r2scan+rvv10 (spin) | 500 | Y6B6O18 | 10.917 | 8 | −370.59619 |  | 0.0917 |
| VASP | r2scan+rvv10 | 600 | Y6B6O18 | 10.835 | 7 | −370.61299 | 0.035 | 0.0060 |
| VASP | r2scan+rvv10 | 600 | Y6B6O18 | 10.835 | 18 | −370.61460 | 0.039 | 0.0055 |
| VASP | r2scan+rvv10 (spin) | 500 | Y4B16 | 10.145 | 8 | −210.72321 |  | 0.3526 |
| VASP | r2scan+rvv10 | 600 | Y4B16 | 10.097 | 12 | −210.82351 | 0.034 | 0.0171 |
| VASP | r2scan+rvv10 | 600 | Y4B16 | 10.097 | 36 | −210.89069 | 0.045 | 0.0804 |
| VASP | r2scan+rvv10 (spin) | 500 | Li4Ga2 | 15.294 | 16 | −40.03833 |  | 0.0883 |
| VASP | r2scan+rvv10 | 600 | Li4Ga2 | 15.144 | 24 | −40.16641 | 0.007 | 0.0236 |
| VASP | r2scan+rvv10 | 600 | Li4Ga2 | 15.144 | 92 | −40.10971 | 0.037 | 0.0503 |
| VASP | r2scan+rvv10 (spin) | 500 | Li2O1 | 7.961 | 16 | −19.90133 |  | 0.0000 |
| VASP | r2scan+rvv10 | 600 | Li2O1 | 7.968 | 10 | −19.90801 | 0.002 | 0.0000 |
| VASP | r2scan+rvv10 | 600 | Li2O1 | 7.968 | 35 | −19.90823 | 0.003 | 0.0000 |
| VASP | r2scan+rvv10 (spin) | 500 | Li4Y4O8 | 12.416 | 12 | −194.11869 |  | 0.0588 |
| VASP | r2scan+rvv10 | 600 | Li4Y4O8 | 12.300 | 8 | −194.12512 | 0.072 | 0.0042 |
| VASP | r2scan+rvv10 | 600 | Li4Y4O8 | 12.300 | 30 | −194.12583 | 0.059 | 0.0040 |
